# Excerpts of the magnetic runs: Dy3V3Pb2F32 (part 1 of 4)

The nominal charges in Dy3V3Pb2F32 are Dy +3, V +5, Pb +4 and F -1.

Starting structure, polymorph F1 (state F1-1), from a relaxation in r²SCAN+rVV10 that was later run again
atoms  volume (Å³ an atom)
40     13.203

Our DFT code, linear response in r²SCAN+U, polymorph F1, in a first state, with U in = Dy 4.0 eV, cell repeated 2×1×1
Crystal: 80 atoms, lattice volume = 1056.205 Å³
The response gave no U.

Mean energy of the shell's filled levels (eV), polymorph F1, and the U at which r²SCAN+U meets HSE06: U in + (HSE06 − at U in) / (at U in + 1 − at U in)
element  measured from                      HSE06  at U in  at U in + 1  U (eV)
Dy       the mean of the filled F p levels  0.487  -0.227   -0.768       2.68

Our DFT code, linear response in r²SCAN+U, polymorph F1, in the lowest state of the search below, with U in = Dy 2.68 eV, cell repeated 2×1×1
Crystal: 80 atoms, lattice volume = 1056.205 Å³
Dy (atom 35 and its equivalents): n₀ = 9.0110, χ₀ = -0.0189 eV⁻¹, χ = -0.0185 eV⁻¹, U = 1.248 eV
Dy (atom 36 and its equivalents): n₀ = 9.0114, χ₀ = -0.0204 eV⁻¹, χ = -0.0199 eV⁻¹, U = 1.360 eV
Dy (atom 37 and its equivalents): n₀ = 9.0104, χ₀ = -0.0196 eV⁻¹, χ = -0.0192 eV⁻¹, U = 1.219 eV

Mean energy of the shell's filled levels (eV), polymorph F1, and the U at which r²SCAN+U meets HSE06: U in + (HSE06 − at U in) / (at U in + 1 − at U in)
element  measured from                      HSE06  at U in  at U in + 1  U (eV)
Dy       the mean of the filled F p levels  0.487  0.489    -0.051       2.68

U by element, polymorph F1. The U used comes from the state before the last search, as the mean over that element's sites, and the last column is how far it moves when recalculated in that search's lowest state
element  U used (eV)  from              change (eV)
Dy       2.68         matched to HSE06  0.0

Occupation-matrix control in r²SCAN+U, polymorph F1, Dy with 9 electrons: 37 of 37 starts converged (its two orbital bases give 37 distinct high-spin fillings), and the lowest 10 are listed. Heights are counted from the state that the search began with, which lies below them all.
  
start                                                                above lowest (eV an ion)  gap (eV)  moments (μB)
↑ x3 y3 z3 x(y2-z2) y(z2-x2) z(x2-y2) xyz, ↓ x3 z3                   0.0022                    1.22      Dy |m| 4.90 to 4.91
↑ x3 y3 z3 x(y2-z2) y(z2-x2) z(x2-y2) xyz, ↓ x(y2-z2) xyz            0.0022                    1.22      Dy |m| 4.90 to 4.91
↑ z3 xz2 yz2 z(x2-y2) xyz x(x2-3y2) y(3x2-y2), ↓ xz2 yz2             0.0073                    1.19      Dy |m| 4.90 to 4.91
↑ z3 xz2 yz2 z(x2-y2) xyz x(x2-3y2) y(3x2-y2), ↓ yz2 z(x2-y2)        0.0078                    1.20      Dy |m| 4.90 to 4.91
↑ z3 xz2 yz2 z(x2-y2) xyz x(x2-3y2) y(3x2-y2), ↓ z(x2-y2) y(3x2-y2)  0.0109                    1.20      Dy |m| 4.90 to 4.91
↑ x3 y3 z3 x(y2-z2) y(z2-x2) z(x2-y2) xyz, ↓ y(z2-x2) z(x2-y2)       0.0109                    1.20      Dy |m| 4.90 to 4.91
↑ x3 y3 z3 x(y2-z2) y(z2-x2) z(x2-y2) xyz, ↓ z3 x(y2-z2)             0.0395                    1.22      Dy |m| 4.91 to 4.91
↑ z3 xz2 yz2 z(x2-y2) xyz x(x2-3y2) y(3x2-y2), ↓ z3 x(x2-3y2)        0.0395                    1.22      Dy |m| 4.91 to 4.91
↑ z3 xz2 yz2 z(x2-y2) xyz x(x2-3y2) y(3x2-y2), ↓ z3 yz2              0.0413                    1.14      Dy |m| 4.91 to 4.91
↑ z3 xz2 yz2 z(x2-y2) xyz x(x2-3y2) y(3x2-y2), ↓ xz2 z(x2-y2)        0.0423                    1.18      Dy |m| 4.90 to 4.91

The routes to the ground state at that U, polymorph F1. Each is named for its start, which the run is free to leave. The fillings tried have the nominal charge's count of electrons, or one within an electron of it. Where none of them beat the state that the search began with, an element's lowest filling is that state's
route                          E (eV)         gap (eV)  moments (μB)
lowest of all                  -90391.3757    1.228     Dy +4.91,+4.90,+4.91
each element's lowest filling  -90391.37552   1.229     Dy +4.91,+4.90,+4.91
Our code's search              -90391.3757    1.229     Dy +4.91,+4.90,+4.91
U-ramping                      not converged            none

Unlike fillings after relaxation of the cell and atoms in r²SCAN+U+D4, polymorph F1. The spin orders are calculated on filling 1
state      atoms  volume (Å³ an atom)  space group  E (eV)        gap (eV)  moments (μB)
filling 1  40     13.581               P1           -90393.31191  1.393     Dy +4.92,+4.91,+4.92
filling 2  40     13.582               P1           -90393.29317  1.372     Dy +4.92,+4.90,+4.92
filling 3  40     13.588               P1           -90390.98093  1.616     Dy +0.99,+4.90,+4.91

The same in HSE06+D4, polymorph F1
state      E (eV)        gap (eV)  moments (μB)
filling 1  -90263.4735   2.534     Dy +4.91,+4.91,+4.91
filling 3  -90260.18056  2.779     Dy +0.99,+4.90,+4.91

The primitive cell to which the supercells and wavevectors below refer, and its spins, polymorph F1
a =   5.4322  -0.0304  -0.0039  (Å; length 5.432)
b =  -1.3443   7.0575   0.0039  (Å; length 7.184)
c =  -1.0682  -0.2494  14.1853  (Å; length 14.228)
element  fractional position   moment (μB)
Dy       0.1489 0.7515 0.8153  +4.92
Dy       0.6417 0.5503 0.0153  +4.91
Dy       0.2270 0.4141 0.5763  +4.92

Collinear spin orders in r²SCAN+U, polymorph F1, with the occupation matrices held (which in tests changed such energies by up to about a third): the lowest 14 of 32, each against parallel spins in its own supercell (rows of the matrix on the primitive cell)
supercell    spins   above parallel (meV a primitive cell)  gap (eV)
100/011/002  uudddu  -0.200                                 1.40
100/020/001  uddduu  -0.199                                 1.40
100/010/001  udd     -0.199                                 1.40
100/010/002  uudddu  -0.198                                 1.40
101/010/002  uudddu  -0.186                                 1.40
101/011/002  uudddu  -0.185                                 1.41
100/010/002  uuuddu  -0.163                                 1.40
101/011/002  uudduu  -0.139                                 1.41
101/010/002  uudduu  -0.137                                 1.40
100/010/002  uududd  -0.133                                 1.39
100/010/002  uuuddd  -0.126                                 1.40
100/010/001  udu     -0.126                                 1.40
100/011/002  uuuddd  -0.121                                 1.40
100/020/001  ududud  -0.121                                 1.39

The order that is called the lowest from here on, polymorph F1
udd in 100/010/001
It lies 0.001 meV a primitive cell above uudddu in 100/011/002, and is taken because a near-tie goes to the earlier supercell in a fixed list, and to parallel spins.


Our DFT code, HSE06, polymorph F1, the lowest order, run in supercell 100/010/002
Crystal: 80 atoms, lattice volume = 1086.461 Å³
Magnetization: -10.0000 μB (346.0000 up, 356.0000 down)
Absolute magnetization: 30.1256 μB (∫|ρ↑−ρ↓|, with the PAW one-centre terms)
E sigma→0 (E₀):  -180519.086925 eV

Our DFT code, HSE06, polymorph F1, a rival (uudddu in 100/010/002), run in supercell 100/010/002
Crystal: 80 atoms, lattice volume = 1086.461 Å³
Magnetization: 0.0000 μB (351.0000 up, 351.0000 down)
Absolute magnetization: 30.1256 μB (∫|ρ↑−ρ↓|, with the PAW one-centre terms)
E sigma→0 (E₀):  -180519.086925 eV

That rival above the lowest order, polymorph F1. It is the closest among the orders that fit one supercell with the lowest, kept their moments before the hybrid and differ from it in the fitted pairs' alignments. The hybrid's difference is rounded to a hundredth of a meV
functional  meV a primitive cell
r²SCAN+U    0.000
HSE06       0.000
other orders that lie below that rival in r²SCAN+U and weren't run in HSE06: 2, the nearest within 0.000 meV of the lowest

Classical Monte Carlo on the fitted couplings, without anisotropy, polymorph F1. Those that aren't determined keep the damped fit's own values. The order parameter m is the root of the spins' share in their strongest wavevector, and the other columns are the largest cell's. χ is from the net moment's mean square with nothing subtracted, so in a cell with a net moment it grows with the cell
T (K)    m, 288 spins  m, 1152 spins  m, 3456 spins  C (k_B a spin)  χ (μB/T a spin)  net moment / saturation  wavevector
0.00771  0.740         0.664          0.640          0.81            261              0.010                    0 0.5 0.333
0.0102   0.608         0.624          0.603          0.95            286              0.011                    0 0.5 0.5
0.0136   0.586         0.527          0.413          1.03            550              0.018                    0 0.5 0.5
0.018    0.518         0.455          0.310          1.04            290              0.015                    0 0.5 0.5
0.0239   0.497         0.381          0.294          1.05            279              0.017                    0 0.5 0.333
0.0317   0.457         0.340          0.228          0.97            250              0.019                    0 0.417 0
0.0421   0.448         0.299          0.197          1.07            156              0.017                    0 0.417 0.667

Peaks in that Monte Carlo, polymorph F1
spins  peak of m's variance (K)  maximum of smoothed C (K)  its height (k_B a spin)
288    0.01                      0.0118                     1.12
1152   0.01                      0.06                       1.16
3456   0.02                      0.0421                     1.08
peak of m's variance for 8 sets of couplings drawn from the fit's errors, each cooled through half as many temperatures, 288 spins (K): 0.1, 0.02, 0.07, 0.09, 0.11, 0.01, 0.03, 0.09
their standard deviation (K): 0.04
m at the lowest temperature (0.00771 K), from the smallest cell to the largest: 0.740, 0.664, 0.640
the largest cell's strongest wavevector at the 14 temperatures below the peak: 0 0.5 0.5 at 7; 0 0.5 0.333 at 5; 0 0.5 0.167 at 2
its highest m there: 0.656, too low to establish an order with one wavevector

The lowest order after its own relaxation in r²SCAN+U+D4, polymorph F1
state         atoms  volume (Å³ an atom)  space group  E (eV)        gap (eV)  moments (μB)
lowest order  40     13.581               P1           -90393.31212  1.4       Dy +4.92,-4.91,-4.92



Our DFT code, the run with spin–orbit coupling, polymorph F1. Fully relativistic potentials give this energy a zero of its own.
  R²SCAN+U gives a shell that isn't half full too little orbital moment, in an f shell by several times, so its orbital and total
  moments here are unreliable
Magnetization: |M| = 4.9524 μB,  M = (-4.9524, +0.0003, +0.0038) μB
E sigma→0 (E₀):  -90259.099821 eV
--- Hubbard shell moments (per corrected site; Tr N in electrons; μ in μ_B) ---
  shell 0 (Dy): Tr N=9.0066  μ_S=(+4.8744, +0.0007, +0.0003)  μ_L=(+0.8052, +0.0135, +0.0070)  μ=(+5.6796, +0.0142, +0.0073)
  shell 1 (Dy): Tr N=9.0111  μ_S=(-4.8672, -0.0005, +0.0021)  μ_L=(-0.6698, -0.0026, +0.0343)  μ=(-5.5370, -0.0030, +0.0364)
  shell 2 (Dy): Tr N=9.0095  μ_S=(-4.8694, +0.0001, +0.0015)  μ_L=(-0.7874, -0.0049, +0.0264)  μ=(-5.6568, -0.0049, +0.0279)

Our DFT code, high-frequency dielectric response in HSE06, polymorph F1
The run left the spins that it started with, so it sets no share of exact exchange, and the final method is HSE06+D4.

On the structure relaxed in HSE06+D4, polymorph F1 (40 atoms, P1, 14.042 Å³ an atom). The gaps are between the points of a coarse k-mesh, and so are upper limits
method and order          E (eV)        gap (eV)  net moment (μB)  moments (μB)
HSE06+D4, lowest order    -90260.32481  3.164     -9.0             Dy +0.99,-4.90,-4.92
HSE06+D4, parallel spins  -90261.44951  2.711     13.0             Dy +4.92,+2.94,+4.92
runs in which some moments turned over or changed size, to under a third, and which so ended in another state than they started in: the first row
runs in which an ion fell to a lower spin than it had in that relaxation, so that their energies don't compare spin orders: the first row; the second row

The lowest order's own cell after that relaxation, and its moments over 0.3 μB, polymorph F1
a =   5.4527   0.0069   0.0191  (Å; length 5.453)
b =  -1.3010   7.0739  -0.0090  (Å; length 7.193)
c =  -1.0137  -0.2721  14.5548  (Å; length 14.593)
element  fractional position   moment (μB)
Dy       0.1418 0.7561 0.8121  +4.92
Dy       0.6411 0.5618 0.0071  -4.90
Dy       0.2285 0.4090 0.5823  -4.92

Our DFT code, HSE06+D4, polymorph F1: the lowest order once more, with slower mixing and whole bands filled, since none of the final hybrid runs ended in it. It is on the structure that r²SCAN+U+D4 relaxed, at 500 eV and on a 2×2×1 k-mesh
Crystal: 40 atoms, lattice volume = 543.230 Å³
Magnetization: -5.0000 μB (173.0000 up, 178.0000 down)
Absolute magnetization: 15.0628 μB (∫|ρ↑−ρ↓|, with the PAW one-centre terms)
E sigma→0 (E₀):  -90263.473596 eV
gap on that mesh (eV): 2.538
element  moment in r²SCAN+U (μB)  in HSE06 (μB)
Dy       +4.92                    +4.91
Dy       -4.91                    -4.91
Dy       -4.92                    -4.91


Starting structure, polymorph S1 (state F2-1), from a relaxation in r²SCAN+rVV10 that was later run again
atoms  volume (Å³ an atom)
40     13.158

Our DFT code, linear response in r²SCAN+U, polymorph S1, in a first state, with U in = Dy 4.0 eV, cell repeated 2×1×1
Crystal: 80 atoms, lattice volume = 1052.630 Å³
The response gave no U.

Mean energy of the shell's filled levels (eV), polymorph S1, and the U at which r²SCAN+U meets HSE06: U in + (HSE06 − at U in) / (at U in + 1 − at U in)
element  measured from                      HSE06  at U in  at U in + 1  U (eV)
Dy       the mean of the filled F p levels  0.319  -0.385   -0.928       2.7

Our DFT code, linear response in r²SCAN+U, polymorph S1, in the lowest state of the search below, with U in = Dy 2.7 eV, cell repeated 2×1×1
Crystal: 80 atoms, lattice volume = 1052.630 Å³
Dy (atom 35 and its equivalents): n₀ = 9.0108, χ₀ = -0.0196 eV⁻¹, χ = -0.0192 eV⁻¹, U = 1.228 eV
Dy (atom 36 and its equivalents): n₀ = 9.0107, χ₀ = -0.0178 eV⁻¹, χ = -0.0174 eV⁻¹, U = 1.099 eV
Dy (atom 37 and its equivalents): n₀ = 9.0099, χ₀ = -0.0187 eV⁻¹, χ = -0.0183 eV⁻¹, U = 1.232 eV

Mean energy of the shell's filled levels (eV), polymorph S1, and the U at which r²SCAN+U meets HSE06: U in + (HSE06 − at U in) / (at U in + 1 − at U in)
element  measured from                      HSE06  at U in  at U in + 1  U (eV)
Dy       the mean of the filled F p levels  0.319  0.332    -0.217       2.72

U by element, polymorph S1. The U used comes from the state before the last search, as the mean over that element's sites, and the last column is how far it moves when recalculated in that search's lowest state
element  U used (eV)  from              change (eV)
Dy       2.7          matched to HSE06  0.02

Occupation-matrix control in r²SCAN+U, polymorph S1, Dy with 9 electrons: 36 of 37 starts converged (its two orbital bases give 37 distinct high-spin fillings), and the lowest 10 are listed.
  
start                                                           above lowest (eV an ion)  gap (eV)  moments (μB)
↑ x3 y3 z3 x(y2-z2) y(z2-x2) z(x2-y2) xyz, ↓ x3 z(x2-y2)        0.0000                    1.67      Dy |m| 4.91 to 4.92
↑ x3 y3 z3 x(y2-z2) y(z2-x2) z(x2-y2) xyz, ↓ y3 z3              0.0000                    1.67      Dy |m| 4.91 to 4.92
↑ z3 xz2 yz2 z(x2-y2) xyz x(x2-3y2) y(3x2-y2), ↓ z3 xz2         0.0000                    1.67      Dy |m| 4.91 to 4.92
↑ z3 xz2 yz2 z(x2-y2) xyz x(x2-3y2) y(3x2-y2), ↓ yz2 x(x2-3y2)  0.0000                    1.67      Dy |m| 4.91 to 4.92
↑ x3 y3 z3 x(y2-z2) y(z2-x2) z(x2-y2) xyz, ↓ x3 y(z2-x2)        0.0000                    1.67      Dy |m| 4.91 to 4.92
↑ x3 y3 z3 x(y2-z2) y(z2-x2) z(x2-y2) xyz, ↓ z(x2-y2) xyz       0.0000                    1.67      Dy |m| 4.91 to 4.92
↑ x3 y3 z3 x(y2-z2) y(z2-x2) z(x2-y2) xyz, ↓ x3 y3              0.0017                    1.66      Dy |m| 4.91 to 4.92
↑ x3 y3 z3 x(y2-z2) y(z2-x2) z(x2-y2) xyz, ↓ x3 xyz             0.0018                    1.66      Dy |m| 4.91 to 4.92
↑ z3 xz2 yz2 z(x2-y2) xyz x(x2-3y2) y(3x2-y2), ↓ xyz x(x2-3y2)  0.0022                    1.64      Dy |m| 4.91 to 4.92
↑ z3 xz2 yz2 z(x2-y2) xyz x(x2-3y2) y(3x2-y2), ↓ xyz y(3x2-y2)  0.0022                    1.64      Dy |m| 4.91 to 4.92

The routes to the ground state at that U, polymorph S1. Each is named for its start, which the run is free to leave. The fillings tried have the nominal charge's count of electrons, or one within an electron of it. Where none of them beat the state that the search began with, an element's lowest filling is that state's
route                          E (eV)         gap (eV)  moments (μB)
lowest of all                  -90391.36917   1.665     Dy +4.91,+4.92,+4.92
each element's lowest filling  -90391.36903   1.664     Dy +4.91,+4.92,+4.92
Our code's search              -90391.33546   1.629     Dy +4.91,+4.92,+4.93
U-ramping                      not converged            none

Unlike fillings after relaxation of the cell and atoms in r²SCAN+U+D4, polymorph S1. The spin orders are calculated on filling 1
state      atoms  volume (Å³ an atom)  space group  E (eV)        gap (eV)  moments (μB)
filling 1  40     13.53                P1           -90393.31139  1.86      Dy +4.91,+4.93,+4.93
filling 2  40     13.538               P1           -90393.30292  1.825     Dy +4.91,+4.93,+4.93
filling 3  40     13.525               P1           -90390.9756   1.924     Dy +4.91,+4.93,+0.99

The same in HSE06+D4, polymorph S1
state      E (eV)        gap (eV)  moments (μB)
filling 1  -90263.4924   3.011     Dy +4.91,+4.93,+4.93
filling 3  -90260.19986  3.122     Dy +4.91,+4.93,+0.99

The primitive cell to which the supercells and wavevectors below refer, and its spins, polymorph S1
a =   5.1414  -0.0057   0.0006  (Å; length 5.141)
b =   1.4505   7.3586   0.0016  (Å; length 7.500)
c =   2.4768   3.1538  14.3028  (Å; length 14.854)
element  fractional position   moment (μB)
Dy       0.7581 0.6473 0.9825  +4.91
Dy       0.5243 0.7212 0.3903  +4.93
Dy       0.5509 0.2107 0.2097  +4.93

Collinear spin orders in r²SCAN+U, polymorph S1, with the occupation matrices held (which in tests changed such energies by up to about a third): the lowest 14 of 32, each against parallel spins in its own supercell (rows of the matrix on the primitive cell)
supercell    spins   above parallel (meV a primitive cell)  gap (eV)
100/020/001  uudddu  -0.059                                 1.86
100/011/002  ududud  -0.058                                 1.86
100/010/001  udd     -0.051                                 1.86
100/010/002  uuuddd  -0.050                                 1.86
101/010/002  uuuddd  -0.047                                 1.86
101/011/002  ududud  -0.044                                 1.86
101/011/002  uuudud  -0.036                                 1.86
100/020/001  uddduu  -0.027                                 1.86
101/010/002  uuudud  -0.027                                 1.86
100/011/002  uuuddd  -0.026                                 1.86
101/011/002  uuuddd  -0.024                                 1.86
101/010/002  uuuudd  -0.023                                 1.86
100/010/002  ududud  -0.017                                 1.86
100/010/001  uud     -0.016                                 1.86

The order that is called the lowest from here on, polymorph S1
udd in 100/010/001
It lies 0.008 meV a primitive cell above uudddu in 100/020/001, and is taken because a near-tie goes to the earlier supercell in a fixed list, and to parallel spins.

Heisenberg fit, E = −Σ J s·s′ over pairs of unit spins within 9.5 Å, polymorph S1: 32 orders, rms energy 0.032 meV, rms miss of an order that is left out 0.004 meV
pair   distance (Å)  pairs a cell  J (meV)         error (meV)
Dy–Dy  4.00–4.00     1             0.017           0.001
Dy–Dy  4.25–4.25     1             -0.028          0.001
Dy–Dy  5.14–5.15     4             0.001           0.000
Dy–Dy  5.73–5.73     1             -0.001          0.001
Dy–Dy  5.86–5.86     1             0.005           0.001
Dy–Dy  6.11–6.20     2             -0.000          0.001
Dy–Dy  6.49–6.49     1             -0.003          0.001
Dy–Dy  6.82–6.82     1             0.000           0.001
Dy–Dy  7.49–7.59     5             0.000           0.000
Dy–Dy  7.93–8.00     3             not determined
Dy–Dy  8.04–8.04     1             not determined
Dy–Dy  8.18–8.24     4             0.000           0.000
Dy–Dy  8.81–8.81     1             not determined
Dy–Dy  8.95–8.95     2             not determined




No Monte Carlo for polymorph S1, as the fit doesn't determine the couplings: the orders' rms energy is under a tenth of a meV
range of the orders' energies, a spin, over k_B (K): 0.4

The lowest order after its own relaxation in r²SCAN+U+D4, polymorph S1
state         atoms  volume (Å³ an atom)  space group  E (eV)        gap (eV)  moments (μB)
lowest order  40     13.53                P1           -90393.31144  1.864     Dy +4.91,-4.93,-4.93



Our DFT code, the run with spin–orbit coupling, polymorph S1. Fully relativistic potentials give this energy a zero of its own.
  R²SCAN+U gives a shell that isn't half full too little orbital moment, in an f shell by several times, so its orbital and total
  moments here are unreliable
Magnetization: |M| = 4.9522 μB,  M = (-4.9522, +0.0017, -0.0035) μB
E sigma→0 (E₀):  -90259.110083 eV
--- Hubbard shell moments (per corrected site; Tr N in electrons; μ in μ_B) ---
  shell 0 (Dy): Tr N=9.0099  μ_S=(+4.8694, -0.0001, -0.0016)  μ_L=(+0.7865, -0.0046, -0.0295)  μ=(+5.6559, -0.0047, -0.0311)
  shell 1 (Dy): Tr N=9.0097  μ_S=(-4.8714, +0.0018, +0.0010)  μ_L=(-0.7910, +0.0302, +0.0176)  μ=(-5.6624, +0.0320, +0.0186)
  shell 2 (Dy): Tr N=9.0091  μ_S=(-4.8705, +0.0001, -0.0029)  μ_L=(-0.6648, +0.0007, -0.0547)  μ=(-5.5353, +0.0008, -0.0576)

Our DFT code, high-frequency dielectric tensor by linear response in HSE06, polymorph S1, and the hybrid's share of exact exchange
  2.482   -0.018    0.004
 -0.018    2.513   -0.001
  0.004   -0.001    2.487
3 / trace = 3 / 7.482 = 0.401

On the structure relaxed in r2SCAN+EpsX+D4, polymorph S1 (40 atoms, P1, 13.251 Å³ an atom). The gaps are between the points of a coarse k-mesh, and so are upper limits
method and order                E (eV)        gap (eV)  net moment (μB)  moments (μB)
r2SCAN+EpsX+D4, lowest order    -90337.93275  6.328     -5.0             Dy +4.94,-4.95,-4.95
r2SCAN+EpsX+D4, parallel spins  -90337.93274  6.325     15.0             Dy +4.94,+4.95,+4.95
HSE06+D4, lowest order          -90263.36539  3.215     -5.0             Dy +4.91,-4.92,-4.92

The lowest order's own cell after that relaxation, and its moments over 0.3 μB, polymorph S1
a =   5.1052  -0.0073   0.0072  (Å; length 5.105)
b =   1.4379   7.2973  -0.0023  (Å; length 7.438)
c =   2.4768   3.1158  14.2250  (Å; length 14.771)
element  fractional position   moment (μB)
Dy       0.7597 0.6489 0.9827  +4.94
Dy       0.5239 0.7205 0.3908  -4.95
Dy       0.5490 0.2115 0.2096  -4.95

Starting structure, polymorph F3 (state F3-1), from a relaxation in r²SCAN+rVV10 that was later run again
atoms  volume (Å³ an atom)
40     13.084

Our DFT code, linear response in r²SCAN+U, polymorph F3, in a first state, with U in = Dy 4.0 eV, cell repeated 2×1×1
Crystal: 80 atoms, lattice volume = 1046.696 Å³
Dy (atom 35 and its equivalents): n₀ = 9.0039, χ₀ = -0.0149 eV⁻¹, χ = -0.0147 eV⁻¹, U = 1.059 eV
Dy (atom 36 and its equivalents): n₀ = 9.0059, χ₀ = -0.0142 eV⁻¹, χ = -0.0140 eV⁻¹, U = 1.038 eV
Dy (atom 37 and its equivalents): n₀ = 9.0056, χ₀ = -0.0143 eV⁻¹, χ = -0.0141 eV⁻¹, U = 1.085 eV

Mean energy of the shell's filled levels (eV), polymorph F3, and the U at which r²SCAN+U meets HSE06: U in + (HSE06 − at U in) / (at U in + 1 − at U in)
element  measured from                      HSE06  at U in  at U in + 1  U (eV)
Dy       the mean of the filled F p levels  0.371  -0.331   -0.874       2.71

Our DFT code, linear response in r²SCAN+U, polymorph F3, in the lowest state of the search below, with U in = Dy 2.71 eV, cell repeated 2×1×1
Crystal: 80 atoms, lattice volume = 1046.696 Å³
Dy (atom 35 and its equivalents): n₀ = 9.0091, χ₀ = -0.0190 eV⁻¹, χ = -0.0186 eV⁻¹, U = 1.172 eV
Dy (atom 36 and its equivalents): n₀ = 9.0106, χ₀ = -0.0181 eV⁻¹, χ = -0.0178 eV⁻¹, U = 1.121 eV
Dy (atom 37 and its equivalents): n₀ = 9.0105, χ₀ = -0.0181 eV⁻¹, χ = -0.0177 eV⁻¹, U = 1.120 eV

Mean energy of the shell's filled levels (eV), polymorph F3, and the U at which r²SCAN+U meets HSE06: U in + (HSE06 − at U in) / (at U in + 1 − at U in)
element  measured from                      HSE06  at U in  at U in + 1  U (eV)
Dy       the mean of the filled F p levels  0.371  0.501    -0.172       2.9

U by element, polymorph F3. The U used comes from the state before the last search, as the mean over that element's sites, and the last column is how far it moves when recalculated in that search's lowest state
element  U used (eV)  from              change (eV)
Dy       2.71         matched to HSE06  0.19

Occupation-matrix control in r²SCAN+U, polymorph F3, Dy with 9 electrons: 37 of 37 starts converged (its two orbital bases give 37 distinct high-spin fillings), and the lowest 10 are listed.
  
start                                                           above lowest (eV an ion)  gap (eV)  moments (μB)
↑ z3 xz2 yz2 z(x2-y2) xyz x(x2-3y2) y(3x2-y2), ↓ xz2 z(x2-y2)   0.0000                    1.54      Dy |m| 4.91 to 4.92
↑ x3 y3 z3 x(y2-z2) y(z2-x2) z(x2-y2) xyz, ↓ z3 z(x2-y2)        0.0000                    1.54      Dy |m| 4.91 to 4.92
↑ x3 y3 z3 x(y2-z2) y(z2-x2) z(x2-y2) xyz, ↓ y(z2-x2) xyz       0.0000                    1.54      Dy |m| 4.91 to 4.92
↑ x3 y3 z3 x(y2-z2) y(z2-x2) z(x2-y2) xyz, ↓ x3 xyz             0.0000                    1.54      Dy |m| 4.91 to 4.92
↑ z3 xz2 yz2 z(x2-y2) xyz x(x2-3y2) y(3x2-y2), ↓ xyz x(x2-3y2)  0.0000                    1.54      Dy |m| 4.91 to 4.92
↑ z3 xz2 yz2 z(x2-y2) xyz x(x2-3y2) y(3x2-y2), ↓ xyz y(3x2-y2)  0.0000                    1.54      Dy |m| 4.91 to 4.92
↑ z3 xz2 yz2 z(x2-y2) xyz x(x2-3y2) y(3x2-y2), ↓ xz2 yz2        0.0010                    1.53      Dy |m| 4.91 to 4.92
↑ x3 y3 z3 x(y2-z2) y(z2-x2) z(x2-y2) xyz, ↓ x3 x(y2-z2)        0.0010                    1.53      Dy |m| 4.91 to 4.92
↑ x3 y3 z3 x(y2-z2) y(z2-x2) z(x2-y2) xyz, ↓ x(y2-z2) z(x2-y2)  0.0056                    1.54      Dy |m| 4.91 to 4.92
↑ z3 xz2 yz2 z(x2-y2) xyz x(x2-3y2) y(3x2-y2), ↓ xz2 xyz        0.0056                    1.54      Dy |m| 4.91 to 4.92

The routes to the ground state at that U, polymorph F3. Each is named for its start, which the run is free to leave. The fillings tried have the nominal charge's count of electrons, or one within an electron of it. Where none of them beat the state that the search began with, an element's lowest filling is that state's
route                          E (eV)         gap (eV)  moments (μB)
lowest of all                  -90391.23101   1.538     Dy +4.91,+4.92,+4.91
each element's lowest filling  -90388.90457   1.552     Dy +0.99,+4.92,+4.91
Our code's search              -90391.23101   1.538     Dy +4.91,+4.92,+4.91
U-ramping                      not converged            none

Unlike fillings after relaxation of the cell and atoms in r²SCAN+U+D4, polymorph F3. The spin orders are calculated on filling 1
state      atoms  volume (Å³ an atom)  space group  E (eV)        gap (eV)  moments (μB)
filling 1  40     13.533               P1           -90393.19213  1.719     Dy +4.91,+4.92,+4.92
filling 2  40     13.552               P1           -90393.17738  1.736     Dy +4.91,+4.92,+4.92
filling 3  40     13.534               P1           -90390.85581  1.815     Dy +4.91,+4.92,+0.98

The same in HSE06+D4, polymorph F3
state      E (eV)        gap (eV)  moments (μB)
filling 1  -90263.37292  2.9       Dy +4.91,+4.92,+4.92
filling 3  -90263.37283  2.895     Dy +4.91,+4.92,+4.92

The primitive cell to which the supercells and wavevectors below refer, and its spins, polymorph F3
a =   5.5140  -0.0125  -0.0090  (Å; length 5.514)
b =  -2.3363   7.1261   0.0191  (Å; length 7.499)
c =  -2.3548  -2.4664  13.7852  (Å; length 14.201)
element  fractional position   moment (μB)
Dy       0.9657 0.2963 0.9847  +4.91
Dy       0.1781 0.3143 0.3889  +4.92
Dy       0.0320 0.7261 0.2126  +4.92

Collinear spin orders in r²SCAN+U, polymorph F3, with the occupation matrices held (which in tests changed such energies by up to about a third): the lowest 14 of 32, each against parallel spins in its own supercell (rows of the matrix on the primitive cell)
supercell    spins   above parallel (meV a primitive cell)  gap (eV)
100/020/001  uudddu  -0.158                                 1.72
100/011/002  ududud  -0.158                                 1.72
101/011/002  uudddu  -0.158                                 1.72
110/020/001  ududud  -0.157                                 1.72
100/010/002  ududud  -0.139                                 1.72
101/010/002  uudddu  -0.139                                 1.72
200/010/001  ududud  -0.139                                 1.72
100/010/001  uud     -0.138                                 1.72
100/010/002  uuuddd  -0.125                                 1.72
100/010/001  udd     -0.125                                 1.72
200/010/001  uuuddd  -0.117                                 1.72
101/010/002  uddduu  -0.116                                 1.72
100/020/001  uddduu  -0.101                                 1.71
100/011/002  uuuddd  -0.100                                 1.72

The order that is called the lowest from here on, polymorph F3
ududud in 100/011/002
It lies 0.000 meV a primitive cell above uudddu in 100/020/001, and is taken because a near-tie goes to the earlier supercell in a fixed list, and to parallel spins.

Heisenberg fit, E = −Σ J s·s′ over pairs of unit spins within 9.25 Å, polymorph F3: 32 orders, rms energy 0.096 meV, rms miss of an order that is left out 0.003 meV
pair   distance (Å)  pairs a cell  J (meV)         error (meV)
Dy–Dy  4.19–4.19     1             -0.059          0.000
Dy–Dy  4.37–4.37     1             -0.020          0.000
Dy–Dy  4.58–4.58     1             0.011           0.000
Dy–Dy  5.51–5.51     3             0.000           0.000
Dy–Dy  5.64–5.70     2             -0.001          0.000
Dy–Dy  5.87–5.91     2             -0.000          0.000
Dy–Dy  6.36–6.36     1             0.001           0.001
Dy–Dy  7.08–7.08     1             0.000           0.000
Dy–Dy  7.50–7.50     3             0.000           0.000
Dy–Dy  7.77–7.81     5             -0.000          0.000
Dy–Dy  7.90–7.90     1             not determined
Dy–Dy  8.01–8.03     2             0.000           0.000
Dy–Dy  8.66–8.74     3             not determined
Dy–Dy  8.88–8.88     1             not determined
Dy–Dy  9.02–9.02     1             not determined

Our DFT code, HSE06, polymorph F3, the lowest order, run in supercell 100/011/002
Crystal: 80 atoms, lattice volume = 1082.648 Å³
Magnetization: 0.0000 μB (351.0000 up, 351.0000 down)
Absolute magnetization: 30.1313 μB (∫|ρ↑−ρ↓|, with the PAW one-centre terms)
E sigma→0 (E₀):  -180518.871837 eV

Our DFT code, HSE06, polymorph F3, a rival (uud in 100/010/001), run in supercell 100/011/002
Crystal: 80 atoms, lattice volume = 1082.648 Å³
Magnetization: 10.0000 μB (356.0000 up, 346.0000 down)
Absolute magnetization: 30.1310 μB (∫|ρ↑−ρ↓|, with the PAW one-centre terms)
E sigma→0 (E₀):  -180518.871807 eV

That rival above the lowest order, polymorph F3. It is the closest among the orders that fit one supercell with the lowest, kept their moments before the hybrid and differ from it in the fitted pairs' alignments. The hybrid's difference is rounded to a hundredth of a meV
functional  meV a primitive cell
r²SCAN+U    0.020
HSE06       0.010
other orders that lie below that rival in r²SCAN+U and weren't run in HSE06: 6, the nearest within 0.000 meV of the lowest

No Monte Carlo for polymorph F3, as the fit doesn't determine the couplings: the orders' rms energy is under a tenth of a meV
range of the orders' energies, a spin, over k_B (K): 0.693

The lowest order after its own relaxation in r²SCAN+U+D4, polymorph F3. A supercell has its own k-mesh, so this energy doesn't compare with the primitive cell's
state         atoms  volume (Å³ an atom)  space group  E (eV)         gap (eV)  moments (μB)
lowest order  80     13.533               P1           -180786.38412  1.725     Dy +4.91,-4.92,+4.92,-4.91,+4.92,-4.92



Our DFT code, the run with spin–orbit coupling, polymorph F3. Fully relativistic potentials give this energy a zero of its own.
  R²SCAN+U gives a shell that isn't half full too little orbital moment, in an f shell by several times, so its orbital and total
  moments here are unreliable
Magnetization: |M| = 0.0000 μB,  M = (-0.0000, -0.0000, -0.0000) μB
E sigma→0 (E₀):  -180518.009215 eV
--- Hubbard shell moments (per corrected site; Tr N in electrons; μ in μ_B) ---
  shell 0 (Dy): Tr N=9.0084  μ_S=(+4.8702, -0.0000, -0.0014)  μ_L=(+0.7916, +0.0015, -0.0249)  μ=(+5.6619, +0.0015, -0.0263)
  shell 1 (Dy): Tr N=9.0098  μ_S=(-4.8720, +0.0003, -0.0017)  μ_L=(-0.7879, +0.0065, -0.0308)  μ=(-5.6598, +0.0068, -0.0325)
  shell 2 (Dy): Tr N=9.0094  μ_S=(+4.8717, -0.0003, +0.0011)  μ_L=(+0.7944, -0.0058, +0.0216)  μ=(+5.6660, -0.0061, +0.0228)
  shell 3 (Dy): Tr N=9.0084  μ_S=(-4.8702, +0.0000, +0.0014)  μ_L=(-0.7916, -0.0015, +0.0249)  μ=(-5.6619, -0.0015, +0.0263)
  shell 4 (Dy): Tr N=9.0098  μ_S=(+4.8720, -0.0003, +0.0017)  μ_L=(+0.7879, -0.0065, +0.0308)  μ=(+5.6598, -0.0068, +0.0325)
  (the other shells' lines are left out)

Our DFT code, high-frequency dielectric tensor by linear response in HSE06, polymorph F3, and the hybrid's share of exact exchange
  2.461    0.026    0.001
  0.026    2.525    0.015
  0.001    0.015    2.484
3 / trace = 3 / 7.471 = 0.402

On the structure relaxed in r2SCAN+EpsX+D4, polymorph F3 (80 atoms, P1, 13.314 Å³ an atom). The gaps are between the points of a coarse k-mesh, and so are upper limits
method and order                E (eV)         gap (eV)  net moment (μB)  moments (μB)
r2SCAN+EpsX+D4, lowest order    -180673.06839  6.204     2.0              Dy +4.94,-4.95,+4.94,-2.96,+4.95,-4.94
r2SCAN+EpsX+D4, parallel spins  -180675.27533  6.203     30.0             Dy +4.94,+4.95,+4.94,+4.94,+4.95,+4.94
HSE06+D4, lowest order          -180526.49535  3.102     0.0              Dy +4.91,-4.92,+4.91,-4.91,+4.92,-4.91
runs in which an ion fell to a lower spin than it had in that relaxation, so that their energies don't compare spin orders: the first row

The lowest order's own cell after that relaxation, and its moments over 0.3 μB, polymorph F3
a =  -5.4866   0.0134   0.0013  (Å; length 5.487)
b =   0.8347  14.1515   0.0135  (Å; length 14.176)
c =  -0.8371  -4.6021 -13.7208  (Å; length 14.496)
element  fractional position   moment (μB)
Dy       0.6761 0.6561 0.0154  +4.94
Dy       0.1745 0.9634 0.6118  -4.95
Dy       0.4365 0.2579 0.7870  +4.94
Dy       0.1761 0.1561 0.0154  -4.94
Dy       0.6745 0.4634 0.6118  +4.95
Dy       0.9365 0.7579 0.7870  -4.94

Starting structure, polymorph S10, as r²SCAN+rVV10 relaxed it
atoms  volume (Å³ an atom)
40     13.107

Our DFT code, linear response in r²SCAN+U, polymorph S10, in a first state, with U in = Dy 4.0 eV, cell repeated 2×1×1
Crystal: 80 atoms, lattice volume = 1048.567 Å³
The response gave no U.

Mean energy of the shell's filled levels (eV), polymorph S10, and the U at which r²SCAN+U meets HSE06: U in + (HSE06 − at U in) / (at U in + 1 − at U in)
element  measured from                      HSE06  at U in  at U in + 1  U (eV)
Dy       the mean of the filled F p levels  0.438  -0.275   -0.819       2.69

Our DFT code, linear response in r²SCAN+U, polymorph S10, in the lowest state of the search below, with U in = Dy 2.69 eV, cell repeated 2×1×1
Crystal: 80 atoms, lattice volume = 1048.567 Å³
Dy (atom 35 and its equivalents): n₀ = 9.0099, χ₀ = -0.0177 eV⁻¹, χ = -0.0174 eV⁻¹, U = 1.104 eV
Dy (atom 36 and its equivalents): n₀ = 9.0124, χ₀ = -0.0198 eV⁻¹, χ = -0.0193 eV⁻¹, U = 1.284 eV
Dy (atom 37 and its equivalents): n₀ = 9.0121, χ₀ = -0.0193 eV⁻¹, χ = -0.0189 eV⁻¹, U = 1.191 eV

Mean energy of the shell's filled levels (eV), polymorph S10, and the U at which r²SCAN+U meets HSE06: U in + (HSE06 − at U in) / (at U in + 1 − at U in)
element  measured from                      HSE06  at U in  at U in + 1  U (eV)
Dy       the mean of the filled F p levels  0.438  0.439    -0.103       2.69

U by element, polymorph S10. The U used comes from the state before the last search, as the mean over that element's sites, and the last column is how far it moves when recalculated in that search's lowest state
element  U used (eV)  from              change (eV)
Dy       2.69         matched to HSE06  0.0

Occupation-matrix control in r²SCAN+U, polymorph S10, Dy with 9 electrons: 37 of 37 starts converged, and the lowest 11 end within 1 meV an ion of each other.
  
above lowest (eV an ion)  gap (eV)  moments (μB)
0.0000                    1.40      Dy |m| 4.91 to 4.92

The routes to the ground state at that U, polymorph S10. Each is named for its start, which the run is free to leave. The fillings tried have the nominal charge's count of electrons, or one within an electron of it. Where none of them beat the state that the search began with, an element's lowest filling is that state's
route                          E (eV)         gap (eV)  moments (μB)
lowest of all                  -90391.27512   1.395     Dy +4.91,+4.91,+4.92
each element's lowest filling  -90391.27505   1.395     Dy +4.91,+4.91,+4.92
Our code's search              -90391.27512   1.395     Dy +4.91,+4.91,+4.92
U-ramping                      not converged            none

Unlike fillings after relaxation of the cell and atoms in r²SCAN+U+D4, polymorph S10. The spin orders are calculated on filling 1
state      atoms  volume (Å³ an atom)  space group  E (eV)        gap (eV)  moments (μB)
filling 1  40     13.631               P1           -90393.23603  1.56      Dy +4.92,+4.91,+4.92
filling 2  40     13.628               P1           -90393.22229  1.558     Dy +4.92,+4.91,+4.92
filling 3  40     13.628               P1           -90390.84909  1.568     Dy +4.92,+4.91,+0.98

The same in HSE06+D4, polymorph S10
state      E (eV)        gap (eV)  moments (μB)
filling 1  -90263.38222  2.713     Dy +4.92,+4.91,+4.92
filling 3  -90261.20214  2.721     Dy +4.92,+4.91,+2.95

The primitive cell to which the supercells and wavevectors below refer, and its spins, polymorph S10
a =   5.4873   0.0149   0.0093  (Å; length 5.487)
b =   0.9796   6.8438   0.0041  (Å; length 6.914)
c =   0.7637   0.5745  14.5254  (Å; length 14.557)
element  fractional position   moment (μB)
Dy       0.1296 0.2654 0.1849  +4.92
Dy       0.6301 0.4214 0.9775  +4.91
Dy       0.2017 0.5774 0.4267  +4.92

Collinear spin orders in r²SCAN+U, polymorph S10, with the occupation matrices held (which in tests changed such energies by up to about a third): the lowest 14 of 32, each against parallel spins in its own supercell (rows of the matrix on the primitive cell)
supercell    spins   above parallel (meV a primitive cell)  gap (eV)
100/011/002  uudddu  -0.175                                 1.57
100/020/001  uddduu  -0.174                                 1.57
100/010/001  udd     -0.168                                 1.57
100/010/002  uudddu  -0.167                                 1.57
101/011/002  uudddu  -0.160                                 1.57
110/020/001  uddduu  -0.160                                 1.57
100/010/002  uuuddu  -0.155                                 1.57
101/010/002  uudddu  -0.154                                 1.57
200/010/001  uddduu  -0.153                                 1.57
100/010/001  udu     -0.142                                 1.57
100/010/002  uuuddd  -0.141                                 1.57
100/020/001  ududud  -0.137                                 1.57
100/011/002  uuuddd  -0.136                                 1.57
200/010/001  ududud  -0.122                                 1.57

The order that is called the lowest from here on, polymorph S10
udd in 100/010/001
It lies 0.007 meV a primitive cell above uudddu in 100/011/002, and is taken because a near-tie goes to the earlier supercell in a fixed list, and to parallel spins.
